# More states and competing phases in DFT: Rb3Er2Cl3O12

DFT here is VASP in r²SCAN+rVV10.

S13, as DFT relaxed it:
P1; a 6.335, b 6.602, c 19.480, α 91.8, β 93.7, γ 99.5
Rb 0.018 0.630 0.270
Rb 0.994 0.109 0.931
Rb 0.355 0.938 0.788
Rb 0.444 0.529 0.952
Rb 0.472 0.065 0.288
Rb 0.843 0.469 0.766
Er 0.021 0.165 0.128
Er 0.440 0.999 0.092
Er 0.993 0.647 0.076
Er 0.468 0.519 0.145
Cl 0.852 0.970 0.765
Cl 0.970 0.119 0.270
Cl 0.944 0.599 0.930
Cl 0.344 0.436 0.789
Cl 0.495 0.043 0.951
Cl 0.520 0.572 0.289
O 0.648 0.743 0.071
O 0.744 0.853 0.137
O 0.352 0.204 0.167
O 0.990 0.821 0.597
O 0.480 0.126 0.582
O 0.111 0.961 0.053
O 0.273 0.772 0.415
O 0.800 0.928 0.417
O 0.089 0.751 0.643
O 0.217 0.803 0.472
O 0.740 0.979 0.471
O 0.509 0.107 0.643
O 0.718 0.313 0.083
O 0.813 0.422 0.150
O 0.270 0.752 0.153
O 0.948 0.306 0.594
O 0.492 0.643 0.582
O 0.190 0.415 0.068
O 0.225 0.318 0.471
O 0.811 0.422 0.416
O 0.096 0.282 0.634
O 0.310 0.247 0.424
O 0.749 0.490 0.468
O 0.563 0.593 0.637
Rb has 1 to 5 O at 2.67–3.64 Å (uncounted ones from 3.34); Er has 5 or 6 O at 2.12–2.50 Å (uncounted ones from 2.57); O–O contacts of 1.21–1.51 Å.

The relaxation of S13 on the coarser k-mesh, printed by the script:
step   energy/eV  volume/Å³  force/(eV/Å)  pressure/GPa  cycles
   1  -466.68261    837.411        0.5767        -0.256      48
   2  -466.69468     820.76        0.5738         0.041      35
   3  -466.75284    811.982        0.2794         0.187      39
   4  -466.74642    831.341        0.4166        -0.252      54
   5  -466.78956    819.291         0.087        -0.083      40
   6  -466.78678    825.246        0.1618        -0.213       5
   7  -466.79829    821.231        0.1108        -0.154       5
   8  -466.79777    821.231        0.1155        -0.153      32
   9  -466.79591    804.897        0.0838         0.208      36
  10  -466.80705     812.69        0.0378         0.001      26
  11  -466.81385    810.021        0.0329         0.027      42
  12   -466.8237    802.459        0.3099         0.008      31
  13  -466.82958    804.759        0.1602        -0.031      38
  14  -466.83318    805.392        0.1651         -0.13      31
  15  -466.83477    805.111        0.1756        -0.006       5
  16  -466.83737    802.764        0.0916        -0.006      40
  17  -466.83864    801.262        0.0785        -0.018       5
  18  -466.83922    798.703        0.1725        -0.041      46
  19  -466.84034    800.507        0.0517        -0.008      46
  20  -466.84079    803.201        0.0501        -0.038      34
  21   -466.8414    802.656        0.0548        -0.038       5
  22   -466.8415    799.552        0.2347        -0.041      41
  23  -466.84245    800.421        0.0459        -0.009      35
  24  -466.84283    800.172         0.108        -0.033       5
  25  -466.84315    800.102        0.1208        -0.019      45
  26  -466.84293    801.301        0.1148        -0.002      41
  27  -466.84354    801.159        0.0401        -0.042      44

VASP's OSZICAR for S13, on the final 4×4×2 k-mesh:
       N       E                     dE             d eps       ncg     rms          rms(c)
DAV:   1     0.453782915321E+04    0.45378E+04   -0.11469E+05 17070   0.157E+03
DAV:   2     0.447464765700E+03   -0.40904E+04   -0.38450E+04 24585   0.747E+02
DAV:   3    -0.454043378652E+03   -0.90151E+03   -0.84765E+03 28125   0.307E+02
DAV:   4    -0.560668000291E+03   -0.10662E+03   -0.99270E+02 31170   0.132E+02
DAV:   5    -0.570923623865E+03   -0.10256E+02   -0.96385E+01 29610   0.330E+01
DAV:   6    -0.573898292500E+03   -0.29747E+01   -0.29228E+01 31200   0.129E+01    0.117E+02
DAV:   7    -0.472525871812E+03    0.10137E+03   -0.56311E+01 27840   0.279E+01    0.711E+01
DAV:   8    -0.469582366412E+03    0.29435E+01   -0.16611E+01 30030   0.180E+01    0.477E+01
DAV:   9    -0.468588600980E+03    0.99377E+00   -0.59988E+00 29850   0.988E+00    0.334E+01
DAV:  10    -0.468068856836E+03    0.51974E+00   -0.10748E+00 29340   0.527E+00    0.220E+01
DAV:  11    -0.467676004895E+03    0.39285E+00   -0.16269E+00 27945   0.590E+00    0.649E+00
DAV:  12    -0.467471217947E+03    0.20479E+00   -0.27505E-01 29610   0.302E+00    0.472E+00
DAV:  13    -0.467342574411E+03    0.12864E+00   -0.16305E-01 30465   0.175E+00    0.358E+00
DAV:  14    -0.467193175094E+03    0.14940E+00   -0.48633E-02 29430   0.131E+00    0.161E+00
DAV:  15    -0.467088042941E+03    0.10513E+00   -0.50069E-02 29445   0.119E+00    0.106E+00
DAV:  16    -0.467059155045E+03    0.28888E-01   -0.24346E-02 28800   0.566E-01    0.583E-01
DAV:  17    -0.467011328655E+03    0.47826E-01   -0.64465E-03 27780   0.570E-01    0.502E-01
DAV:  18    -0.466914795779E+03    0.96533E-01   -0.50990E-02 26130   0.149E+00    0.478E-01
DAV:  19    -0.466882696528E+03    0.32099E-01   -0.64084E-02 28290   0.122E+00    0.379E-01
DAV:  20    -0.466881975773E+03    0.72075E-03   -0.24874E-02 28815   0.485E-01    0.422E-01
DAV:  21    -0.466881727283E+03    0.24849E-03   -0.23017E-03 29520   0.184E-01    0.387E-01
DAV:  22    -0.466880453162E+03    0.12741E-02   -0.84564E-04 27840   0.175E-01    0.268E-01
DAV:  23    -0.466879693896E+03    0.75927E-03   -0.22504E-03 27540   0.258E-01    0.225E-01
DAV:  24    -0.466879786819E+03   -0.92923E-04   -0.10830E-03 26700   0.103E-01    0.222E-01
DAV:  25    -0.466879796856E+03   -0.10037E-04   -0.13656E-04 22395   0.525E-02    0.184E-01
DAV:  26    -0.466879793972E+03    0.28840E-05   -0.79326E-06 15120   0.203E-02
   1 F= -.46687979E+03 E0= -.46687979E+03  d E =-.112469E-07  mag=    16.0000

S23, as DFT relaxed it:
P1; a 6.329, b 6.608, c 19.985, α 85.2, β 85.2, γ 81.0
Rb 0.436 0.860 0.361
Rb 0.004 0.897 0.179
Rb 0.030 0.477 0.847
Rb 0.947 0.403 0.338
Rb 0.578 0.904 0.867
Rb 0.553 0.311 0.196
Er 0.999 0.479 0.040
Er 0.580 0.325 0.004
Er 0.027 0.979 0.988
Er 0.552 0.824 0.056
Cl 0.445 0.357 0.361
Cl 0.078 0.973 0.847
Cl 0.937 0.901 0.341
Cl 0.527 0.421 0.867
Cl 0.504 0.820 0.198
Cl 0.055 0.384 0.178
O 0.303 0.641 0.996
O 0.670 0.503 0.078
O 0.207 0.729 0.061
O 0.991 0.242 0.624
O 0.887 0.345 0.666
O 0.829 0.747 0.981
O 0.999 0.165 0.478
O 0.679 0.581 0.479
O 0.336 0.730 0.715
O 0.613 0.986 0.543
O 0.634 0.495 0.532
O 0.328 0.257 0.720
O 0.372 0.075 0.983
O 0.749 0.056 0.063
O 0.277 0.163 0.049
O 0.821 0.756 0.727
O 0.869 0.832 0.672
O 0.910 0.300 0.966
O 0.511 0.089 0.585
O 0.085 0.649 0.546
O 0.501 0.159 0.731
O 0.174 0.074 0.490
O 0.164 0.601 0.491
O 0.412 0.678 0.660
Rb has 1 to 4 O at 2.67–3.48 Å (uncounted ones from 3.31); Er has 6 O at 2.12–2.57 Å (uncounted ones from 2.61); O–O contacts of 1.21–1.51 Å.

The relaxation of S23 on the coarser k-mesh, printed by the script:
step   energy/eV  volume/Å³  force/(eV/Å)  pressure/GPa  cycles
   1  -466.62564    850.122        0.6096        -0.235       5
   2  -466.63875     834.42        0.6275         0.034      43
   3  -466.70739     826.15        0.2539         0.109      31
   4  -466.72268    829.843        0.1259        -0.028       5
   5  -466.73164    823.521        0.0417         0.021      37
   6  -466.73542    825.242        0.0666        -0.038      32
   7   -466.7406    824.393        0.1623        -0.112       5
   8  -466.74063    824.393        0.1631        -0.104      31
   9  -466.73314    808.809        0.1258         0.233      34
  10  -466.74339    820.435         0.029        -0.006      30

VASP's OSZICAR for S23, on the final 4×4×2 k-mesh:
       N       E                     dE             d eps       ncg     rms          rms(c)
DAV:   1    -0.466779119031E+03   -0.46678E+03   -0.74626E-04 29895   0.602E-02    0.364E-01
DAV:   2    -0.466779119530E+03   -0.49920E-06   -0.27083E-05 17415   0.228E-02    0.346E-01
DAV:   3    -0.466779117109E+03    0.24213E-05   -0.89783E-05 17145   0.411E-02    0.382E-01
DAV:   4    -0.466779123752E+03   -0.66432E-05   -0.47669E-05 16335   0.251E-02    0.532E-01
DAV:   5    -0.466779129193E+03   -0.54407E-05   -0.20216E-05 15780   0.240E-02
   1 F= -.46677913E+03 E0= -.46677913E+03  d E =-.733213E-07  mag=    16.0000

S27, as DFT relaxed it:
P1; a 6.336, b 6.612, c 19.477, α 82.8, β 86.8, γ 80.6
Rb 0.457 0.806 0.369
Rb 0.034 0.836 0.184
Rb 0.023 0.465 0.844
Rb 0.973 0.341 0.348
Rb 0.574 0.888 0.864
Rb 0.587 0.248 0.204
Er 0.015 0.436 0.042
Er 0.592 0.286 0.006
Er 0.037 0.942 0.989
Er 0.569 0.779 0.058
Cl 0.472 0.302 0.372
Cl 0.073 0.959 0.844
Cl 0.956 0.843 0.348
Cl 0.522 0.402 0.864
Cl 0.535 0.757 0.205
Cl 0.087 0.322 0.184
O 0.314 0.604 0.997
O 0.691 0.454 0.081
O 0.225 0.682 0.064
O 0.854 0.396 0.653
O 0.800 0.334 0.711
O 0.839 0.713 0.981
O 0.120 0.054 0.491
O 0.683 0.637 0.517
O 0.355 0.711 0.715
O 0.618 0.068 0.535
O 0.773 0.493 0.488
O 0.295 0.289 0.702
O 0.381 0.040 0.984
O 0.767 0.008 0.066
O 0.294 0.118 0.051
O 0.830 0.799 0.718
O 0.899 0.890 0.666
O 0.918 0.267 0.966
O 0.552 0.196 0.573
O 0.166 0.589 0.556
O 0.414 0.134 0.722
O 0.111 0.112 0.547
O 0.231 0.562 0.497
O 0.428 0.736 0.657
Rb has 1 to 4 O at 2.67–3.48 Å (uncounted ones from 3.25); Er has 6 O at 2.12–2.57 Å (uncounted ones from 2.60); O–O contacts of 1.21–1.51 Å.

The relaxation of S27 on the coarser k-mesh, printed by the script:
step   energy/eV  volume/Å³  force/(eV/Å)  pressure/GPa  cycles
   1  -466.56657    858.551        0.6205        -0.221      43
   2  -466.58066    843.192         0.585         0.035      38
   3  -466.59319    830.342        0.6184         0.204       5
   4  -466.64701    830.897        0.3771         0.134      21
   5  -466.67193    835.182        0.0491         0.021       5
   6  -466.67595    835.311        0.0317        -0.019       5
   7  -466.67591    835.311        0.0327        -0.018       5
   8  -466.67147    819.936        0.0693         0.285      52
   9  -466.68199    827.906        0.0284          0.02      30
  10  -466.68591    825.112        0.0255         0.003      33
  11  -466.68988    819.034        0.1428        -0.047       5
  12  -466.69501    820.546        0.1236        -0.097      49
  13  -466.70505    822.432        0.3898        -0.215       5
  14  -466.71041    817.952        0.6051        -0.272      28
  15  -466.71592    815.388        0.3742         0.098      37
  16  -466.72763    813.344        0.2715         0.023      25
  17  -466.73107    816.304        0.4305        -0.153       5
  18  -466.73703    814.768        0.4216        -0.151       5
  19  -466.74769    810.677        0.3118        -0.113      44
  20  -466.75684    808.442        0.3577        -0.081      43
  21  -466.76445     806.43        0.4305        -0.136      30
  22  -466.77012    804.513        0.3016         0.067      29
  23  -466.77084    802.615        0.7306        -0.071      26
  24  -466.77095    807.201        1.1941         0.028      30
  25   -466.7787    807.325        0.7146        -0.072       5
  26  -466.77867    807.325        0.7155        -0.059      25
  27  -466.76065    823.008        0.7259        -0.381       5
  28  -466.79269    806.087        0.0967         0.004      35
  29  -466.79935     802.97        0.3891         -0.02      36
  30  -466.80324     800.34        0.3645        -0.028       5
  31  -466.80027    796.448        0.8525        -0.078      38
  32  -466.81028    799.029        0.1462         0.064      38
  33  -466.81222    799.405        0.6942        -0.072       5
  34  -466.81492    799.792        0.3077        -0.024      38
  35  -466.81663    798.388         0.093         0.015      35
  36  -466.81798    797.662        0.2567         0.011       5
  37  -466.81867    797.166         0.285        -0.026      35
  38  -466.81936    797.787        0.1751         0.049      36
  39  -466.82004    797.871        0.1102         0.023      40
  40  -466.82038    797.813        0.0937         0.024      43
  41  -466.82087    798.875        0.0816        -0.006      42
  42   -466.8212    799.049        0.0627        -0.002      39
  43  -466.82153    798.791        0.0432         0.024      39
  44  -466.82184    798.289        0.0536         0.013      44
  45  -466.82205     797.02        0.0695         0.028      42
  46  -466.82219    797.197        0.0424          0.03      36
  47  -466.82241    798.169        0.0404         0.032      38
  48  -466.82254    798.195        0.0239         0.016      42

VASP's OSZICAR for S27, on the final 4×4×2 k-mesh:
       N       E                     dE             d eps       ncg     rms          rms(c)
DAV:   1    -0.466858071362E+03   -0.46686E+03   -0.47598E-04 27405   0.634E-02    0.172E-01
DAV:   2    -0.466858072114E+03   -0.75228E-06   -0.20242E-05 17340   0.224E-02    0.166E-01
DAV:   3    -0.466858068196E+03    0.39181E-05   -0.32682E-05 16830   0.396E-02    0.194E-01
DAV:   4    -0.466858069452E+03   -0.12559E-05   -0.13722E-05 15330   0.356E-02    0.779E-02
DAV:   5    -0.466858074945E+03   -0.54926E-05   -0.33982E-05 16680   0.377E-02
   1 F= -.46685807E+03 E0= -.46685807E+03  d E =-.891914E-11  mag=    16.0000

S713, as DFT relaxed it:
P1; a 6.649, b 9.787, c 11.737, α 89.9, β 90.0, γ 88.5
Rb 0.807 0.833 0.317
Rb 0.785 0.398 0.534
Rb 0.335 0.592 0.034
Rb 0.308 0.201 0.795
Rb 0.309 0.201 0.273
Rb 0.806 0.833 0.751
Er 0.307 0.593 0.376
Er 0.812 0.436 0.197
Er 0.811 0.436 0.871
Er 0.307 0.593 0.692
Cl 0.809 0.176 0.290
Cl 0.012 0.689 0.534
Cl 0.311 0.864 0.744
Cl 0.808 0.176 0.777
Cl 0.095 0.324 0.035
Cl 0.311 0.864 0.324
O 0.958 0.759 0.982
O 0.958 0.759 0.086
O 0.140 0.012 0.982
O 0.139 0.012 0.085
O 0.644 0.406 0.034
O 0.488 0.604 0.534
O 0.054 0.578 0.820
O 0.066 0.451 0.747
O 0.054 0.578 0.248
O 0.066 0.451 0.322
O 0.537 0.445 0.303
O 0.574 0.588 0.260
O 0.574 0.588 0.808
O 0.537 0.445 0.766
O 0.709 0.115 0.034
O 0.547 0.855 0.982
O 0.531 0.144 0.034
O 0.547 0.855 0.086
O 0.117 0.162 0.534
O 0.542 0.096 0.534
O 0.076 0.043 0.534
O 0.623 0.984 0.534
O 0.368 0.474 0.534
O 0.747 0.541 0.034
Rb has 5 to 10 O at 2.71–3.35 Å (uncounted ones from 3.40); Er has 6 O at 2.20–2.27 Å; O–O contacts of 1.21–1.52 Å.

The relaxation of S713 on the coarser k-mesh, printed by the script:
step   energy/eV  volume/Å³  force/(eV/Å)  pressure/GPa  cycles
   1  -465.17246    769.585        0.4786        -0.533      28
   2  -465.15977    785.071        0.4309        -1.054       5
   3  -465.24682    754.361         0.406         0.154      37
   4   -465.2618    763.951         0.137         0.069       5
   5   -465.2644    768.532        0.1536        -0.078      21
   6  -465.28254    762.786        0.0871        -0.038      26
   7  -465.28128    761.706        0.0846        -0.004       5
   8   -465.2828    762.786         0.096        -0.044      24
   9  -465.24982    747.624        0.1108         0.565      28
  10  -465.27977    762.149         0.105         0.033      25
  11  -465.28671    763.575        0.0275        -0.035      27

VASP's OSZICAR for S713, on the final 4×3×2 k-mesh:
       N       E                     dE             d eps       ncg     rms          rms(c)
DAV:   1     0.504585594609E+04    0.50459E+04   -0.11196E+05 11180   0.167E+03
DAV:   2     0.799512030624E+03   -0.42463E+04   -0.40301E+04 15090   0.801E+02
DAV:   3    -0.337372576014E+03   -0.11369E+04   -0.10612E+04 18740   0.349E+02
DAV:   4    -0.532981983998E+03   -0.19561E+03   -0.18565E+03 20600   0.195E+02
DAV:   5    -0.560104699743E+03   -0.27123E+02   -0.25272E+02 20370   0.629E+01
DAV:   6    -0.565576223877E+03   -0.54715E+01   -0.53343E+01 20700   0.312E+01    0.417E+02
DAV:   7    -0.469321249187E+03    0.96255E+02   -0.31574E+01 19030   0.260E+01    0.614E+01
DAV:   8    -0.467300734056E+03    0.20205E+01   -0.14035E+01 20390   0.156E+01    0.537E+01
DAV:   9    -0.466478491656E+03    0.82224E+00   -0.40327E+00 20660   0.862E+00    0.680E+01
DAV:  10    -0.465344662657E+03    0.11338E+01   -0.81404E+00 19660   0.138E+01    0.123E+01
DAV:  11    -0.465460680611E+03   -0.11602E+00   -0.16469E+00 19760   0.562E+00    0.907E+00
DAV:  12    -0.465364257673E+03    0.96423E-01   -0.35535E-01 20680   0.316E+00    0.103E+01
DAV:  13    -0.465324543091E+03    0.39715E-01   -0.18426E-01 20640   0.202E+00    0.723E+00
DAV:  14    -0.465319926407E+03    0.46167E-02   -0.27312E-02 20460   0.644E-01    0.663E+00
DAV:  15    -0.465308127312E+03    0.11799E-01   -0.12860E-02 20080   0.588E-01    0.219E+00
DAV:  16    -0.465301000423E+03    0.71269E-02   -0.17166E-02 20310   0.518E-01    0.178E+00
DAV:  17    -0.465299549759E+03    0.14507E-02   -0.66367E-03 20630   0.352E-01    0.177E+00
DAV:  18    -0.465298055828E+03    0.14939E-02   -0.27696E-03 19920   0.299E-01    0.546E-01
DAV:  19    -0.465297141594E+03    0.91423E-03   -0.35512E-03 20480   0.244E-01    0.501E-01
DAV:  20    -0.465297136617E+03    0.49772E-05   -0.11342E-03 20140   0.143E-01    0.470E-01
DAV:  21    -0.465297084609E+03    0.52009E-04   -0.16461E-04 17790   0.654E-02    0.313E-01
DAV:  22    -0.465297020257E+03    0.64351E-04   -0.29564E-04 19440   0.799E-02    0.387E-01
DAV:  23    -0.465297015660E+03    0.45973E-05   -0.91314E-05 16340   0.479E-02
   1 F= -.46529702E+03 E0= -.46529701E+03  d E =-.486429E-05  mag=    12.0000

S951, as DFT relaxed it:
P1; a 6.542, b 6.554, c 17.112, α 88.4, β 80.3, γ 83.7
Rb 0.412 0.001 0.814
Rb 0.900 0.459 0.806
Rb 0.669 0.979 0.191
Rb 0.135 0.459 0.183
Rb 0.000 0.462 0.495
Rb 0.541 0.006 0.502
Er 0.109 0.021 0.338
Er 0.566 0.435 0.336
Er 0.917 0.961 0.659
Er 0.502 0.505 0.661
Cl 0.485 0.520 0.498
Cl 0.176 0.944 0.178
Cl 0.634 0.498 0.173
Cl 0.925 0.959 0.819
Cl 0.374 0.505 0.824
Cl 0.062 0.942 0.499
O 0.699 0.236 0.702
O 0.289 0.227 0.677
O 0.819 0.820 0.356
O 0.422 0.780 0.333
O 0.083 0.225 0.964
O 0.585 0.221 0.967
O 0.305 0.638 0.014
O 0.838 0.800 0.015
O 0.342 0.805 0.988
O 0.810 0.649 0.981
O 0.501 0.205 0.035
O 0.000 0.222 0.033
O 0.265 0.817 0.657
O 0.734 0.730 0.616
O 0.323 0.222 0.381
O 0.822 0.237 0.383
O 0.127 0.242 0.640
O 0.719 0.229 0.614
O 0.252 0.674 0.341
O 0.852 0.639 0.321
O 0.156 0.651 0.664
O 0.687 0.734 0.704
O 0.354 0.233 0.293
O 0.852 0.221 0.295
Rb has 6 or 7 O at 2.85–3.45 Å (uncounted ones from 3.51); Er has 7 O at 2.23–2.43 Å; O–O contacts of 1.21–1.49 Å.

The relaxation of S951 on the coarser k-mesh, printed by the script:
step   energy/eV  volume/Å³  force/(eV/Å)  pressure/GPa  cycles
   1   -465.3604    726.512        0.3403        -0.588      24
   2  -465.39009    713.792        0.3265        -0.152       5
   3  -465.38467    704.457        0.5845         0.142       5
   4  -465.39219    704.407        0.4281         0.097      34
   5  -465.39419    705.047        0.4635          0.06      29
   6  -465.41216    706.959        0.3417         0.005       5
   7  -465.42103    708.436        0.1917        -0.018      26
   8   -465.4287    707.707        0.2129        -0.058      29
   9  -465.42865    707.707        0.2104         -0.06      34
  10  -465.40825    694.668        0.1957         0.474      35
  11  -465.43397     707.55        0.0903        -0.042      27
  12  -465.44172    705.595        0.2659        -0.025       5
  13  -465.35883    701.054        1.6262        -0.281       5
  14  -465.44066    703.269        0.3118         0.115      27
  15  -465.44469    705.983        0.3515        -0.029      28
  16  -465.44882    704.348         0.607        -0.178      26
  17  -465.45644    704.847        0.3786         0.034      27
  18   -465.3853    703.147        1.7387        -0.267      34
  19  -465.46359    705.207        0.6342        -0.026      28
  20  -465.45113     706.37        0.8166        -0.069      26
  21  -465.47385    705.427        0.4313        -0.054       5
  22    -465.477    704.651        0.6883        -0.203      24
  23  -465.48695    704.847        0.2714         -0.03      36
  24  -465.47884    703.966        0.8789        -0.186       5
  25  -465.49596    704.604        0.5718        -0.173       5
  26  -465.49508      703.9        0.9727        -0.153      25
  27  -465.52216    705.427        0.8321        -0.094      27
  28  -465.45262    708.784         2.511        -0.259      32
  29  -465.53671    707.696        0.6327          0.04      35
  30  -465.56025     709.87        1.2519         -0.29      28
  31  -465.59466    710.323        0.9501        -0.106       5
  32  -465.59233    711.326        1.3029        -0.398      23
  33  -465.61746    709.594        0.6417        -0.002      25
  34   -465.6525    713.131        0.6901        -0.152       5
  35  -465.60547    716.793        1.7368         -0.42      21
  36  -465.68045    714.742        0.5912        -0.096      31
  37  -465.68964    718.111        0.6498        -0.109      24
  38  -465.70159    719.694        0.7017        -0.251      28
  39  -465.70021     717.68        0.4787         0.152      29
  40  -465.70444    716.981        0.6472         0.139      29
  41  -465.71335    717.361        0.6278         0.108       5
  42  -465.71823    718.058        0.3801        -0.046      28
  43  -465.72178     718.24        0.5412         0.025      30
  44  -465.72636    717.797         0.246         0.007      28
  45   -465.7303    717.673        0.2172         0.082       5
  46  -465.73439    718.484        0.2363         -0.02      30
  47  -465.73873    718.444        0.2718         -0.02      29
  48  -465.74506    717.963        0.4281        -0.007       5
  49  -465.74773    718.318        0.7236        -0.105      24
  50  -465.78676    718.318        0.7209        -0.134      32
  51  -465.76014    704.033        0.6871         0.433      35
  52  -465.79091    719.156        0.2513          -0.1       5
  53  -465.77147    716.489        0.9115         0.176       5
  54   -465.7516    719.156          0.28        -0.066       5
  55  -465.72357    704.854        0.2822         0.511      28
  56  -465.74476    719.328        0.5336        -0.103      29
  57  -465.75813    718.253        0.1557         0.059      42
  58   -465.7483     720.87        0.3451        -0.137      26
  59   -465.7612    719.073         0.112        -0.013      32
  60  -465.76204    719.178        0.0922        -0.047      30
  61  -465.76251     718.82        0.0265         -0.02       5

VASP's OSZICAR for S951, on the final 4×4×2 k-mesh:
       N       E                     dE             d eps       ncg     rms          rms(c)
DAV:   1    -0.465800153650E+03   -0.46580E+03   -0.31788E-04 24145   0.693E-02    0.613E-02
DAV:   2    -0.465800157972E+03   -0.43225E-05   -0.45059E-05 16350   0.440E-02    0.633E-02
DAV:   3    -0.465800158819E+03   -0.84650E-06   -0.76266E-06 12820   0.264E-02    0.673E-02
DAV:   4    -0.465800157767E+03    0.10521E-05   -0.51465E-06 11900   0.250E-02    0.411E-02
DAV:   5    -0.465800157515E+03    0.25184E-06   -0.44722E-06 11390   0.207E-02
   1 F= -.46580016E+03 E0= -.46580016E+03  d E =-.642256E-14  mag=    12.0000

RbClO3, as DFT relaxed it:
R3m; a 6.016, b 6.016, c 7.924, α 90.0, β 90.0, γ 120.0
Rb 3a 0.333 0.667 0.620
Cl 3a 0.333 0.667 0.155
O 9b 0.201 0.401 0.228
Rb has 12 O at 3.02–3.40 Å; Cl has 3 O at 1.50 Å.

The relaxation of RbClO3 on the coarser k-mesh, printed by the script:
step  energy/eV  volume/Å³  force/(eV/Å)  pressure/GPa  cycles
   1  -43.20341      88.36        0.0977         -0.97       8
   2  -43.21602     86.597        0.0732        -0.664      11
   3  -43.23153     84.328         0.019        -0.317      13
   4  -43.23497     82.253        0.0919         0.131      11
   5  -43.23566     82.796        0.0058        -0.034      12

VASP's OSZICAR for RbClO3, on the final 5×5×5 k-mesh:
       N       E                     dE             d eps       ncg     rms          rms(c)
DAV:   1    -0.432417485623E+02   -0.43242E+02   -0.84138E-01  1760   0.128E+01    0.119E+01
DAV:   2    -0.432353905957E+02    0.63580E-02   -0.49871E-02  2368   0.134E+00    0.268E+00
DAV:   3    -0.432354869257E+02   -0.96330E-04   -0.15228E-03  2256   0.260E-01    0.121E+00
DAV:   4    -0.432356925026E+02   -0.20558E-03   -0.85101E-04  2400   0.264E-01    0.125E-01
DAV:   5    -0.432357027531E+02   -0.10250E-04   -0.46768E-05  1680   0.582E-02    0.703E-02
DAV:   6    -0.432357035285E+02   -0.77548E-06   -0.10977E-05  2400   0.210E-02
   1 F= -.43235704E+02 E0= -.43235704E+02  d E =-.760746E-11

RbClO4, as DFT relaxed it:
Pnma; a 9.138, b 5.678, c 7.360, α 90.0, β 90.0, γ 90.0
Rb 4c 0.681 0.250 0.839
Cl 4c 0.571 0.250 0.310
O 8d 0.418 0.542 0.804
O 4c 0.932 0.250 0.096
O 4c 0.191 0.250 0.061
Rb has 12 O at 2.93–3.51 Å; Cl has 4 O at 1.44–1.45 Å.

The relaxation of RbClO4 on the coarser k-mesh, printed by the script:
step   energy/eV  volume/Å³  force/(eV/Å)  pressure/GPa  cycles
   1  -197.20076    406.468        0.2087        -1.284      14
   2  -197.24735    398.392         0.197        -0.925      12
   3  -197.29545    381.856        0.0185         0.014      14

VASP's OSZICAR for RbClO4, on the final 4×3×3 k-mesh:
       N       E                     dE             d eps       ncg     rms          rms(c)
DAV:   1    -0.197340376568E+03   -0.19734E+03   -0.36707E+00  3784   0.163E+01    0.261E+00
DAV:   2    -0.197299480627E+03    0.40896E-01   -0.42144E-01  3936   0.326E+00    0.405E+00
DAV:   3    -0.197305153799E+03   -0.56732E-02   -0.44158E-02  4928   0.864E-01    0.252E+00
DAV:   4    -0.197303943343E+03    0.12105E-02   -0.11859E-02  4232   0.435E-01    0.244E+00
DAV:   5    -0.197305726600E+03   -0.17833E-02   -0.88915E-03  4064   0.357E-01    0.272E+00
DAV:   6    -0.197305047071E+03    0.67953E-03   -0.16682E-03  3976   0.215E-01    0.238E+00
DAV:   7    -0.197305223604E+03   -0.17653E-03   -0.26479E-04  4480   0.800E-02    0.213E+00
DAV:   8    -0.197305175908E+03    0.47696E-04   -0.46536E-05  3648   0.320E-02    0.191E+00
DAV:   9    -0.197305117772E+03    0.58136E-04   -0.69204E-05  3640   0.338E-02    0.122E+00
DAV:  10    -0.197305102384E+03    0.15388E-04   -0.14011E-05  2136   0.183E-02    0.113E+00
DAV:  11    -0.197305064520E+03    0.37864E-04   -0.86549E-05  3992   0.371E-02    0.597E-01
DAV:  12    -0.197305059388E+03    0.51318E-05   -0.32283E-05  2824   0.240E-02
   1 F= -.19730506E+03 E0= -.19730506E+03  d E =-.146467E-29

Rb3ErCl6, as DFT relaxed it:
C2/c; a 25.581, b 7.794, c 12.512, α 90.0, β 99.4, γ 90.0
Rb 8f 0.051 0.259 0.932
Rb 8f 0.154 0.316 0.645
Rb 8f 0.339 0.317 0.700
Er 4e 0.000 0.791 0.750
Er 4c 0.250 0.250 0.000
Cl 8f 0.172 0.455 0.921
Cl 8f 0.440 0.059 0.820
Cl 8f 0.325 0.459 0.966
Cl 8f 0.440 0.460 0.300
Cl 8f 0.443 0.277 0.561
Cl 8f 0.250 0.113 0.809
Rb has 16 to 22 neighbours at 3.16–5.20 Å (uncounted ones from 5.17); Er has 6 or 8 neighbours at 2.58–4.08 Å; Cl has 2 to 5 neighbours at 2.58–3.44 Å (uncounted ones from 3.43, among them Cl).

The relaxation of Rb3ErCl6 on the coarser k-mesh, printed by the script:
step   energy/eV  volume/Å³  force/(eV/Å)  pressure/GPa  cycles
   1  -562.96889   1307.265        0.1834         -0.55      15
   2  -563.08925   1281.285        0.1893        -0.266      26
   3  -563.21582   1244.665        0.0714        -0.012       5
   4  -563.22858   1230.716        0.0205         0.058      20

VASP's OSZICAR for Rb3ErCl6, on the final 3×2×2 k-mesh:
       N       E                     dE             d eps       ncg     rms          rms(c)
DAV:   1    -0.563258718734E+03   -0.56326E+03   -0.85604E+00  5176   0.968E+00    0.353E+01
DAV:   2    -0.563248044054E+03    0.10675E-01   -0.47590E-01  6424   0.343E+00    0.252E+01
DAV:   3    -0.563256725938E+03   -0.86819E-02   -0.21585E-01  5648   0.124E+00    0.197E+01
DAV:   4    -0.563245569457E+03    0.11156E-01   -0.84601E-02  6080   0.846E-01    0.852E-01
DAV:   5    -0.563247219997E+03   -0.16505E-02   -0.16884E-02  6528   0.359E-01    0.144E+00
DAV:   6    -0.563247615682E+03   -0.39568E-03   -0.36468E-03  6432   0.164E-01    0.560E-01
DAV:   7    -0.563247754645E+03   -0.13896E-03   -0.15753E-03  6272   0.100E-01    0.977E-01
DAV:   8    -0.563247743711E+03    0.10935E-04   -0.43822E-04  4568   0.603E-02    0.606E-01
DAV:   9    -0.563247741198E+03    0.25129E-05   -0.19239E-04  3648   0.434E-02    0.101E-01
DAV:  10    -0.563247753691E+03   -0.12494E-04   -0.79881E-05  3152   0.348E-02    0.249E-01
DAV:  11    -0.563247754948E+03   -0.12565E-05   -0.29208E-05  2664   0.342E-02
   1 F= -.56324775E+03 E0= -.56324775E+03  d E =-.704638E-13

Er3ClO4, as DFT relaxed it:
Cmcm; a 3.960, b 11.429, c 11.420, α 90.0, β 90.0, γ 90.0
Er 8f 0.000 0.320 0.101
Er 4c 0.500 0.124 0.250
Cl 4a 0.000 0.000 0.000
O 8f 0.500 0.233 0.089
O 4c 0.000 0.198 0.250
O 4c 0.000 0.439 0.250
Er has 5 O at 2.11–2.26 Å.

The relaxation of Er3ClO4 on the coarser k-mesh, printed by the script:
step   energy/eV  volume/Å³  force/(eV/Å)  pressure/GPa  cycles
   1  -320.59921    259.474         0.059        -0.552      10
   2  -320.60192    258.392        0.0018         0.015       9

VASP's OSZICAR for Er3ClO4, on the final 6×4×2 k-mesh:
       N       E                     dE             d eps       ncg     rms          rms(c)
DAV:   1    -0.320575306899E+03   -0.32058E+03   -0.41671E+00  7800   0.205E+01    0.452E+00
DAV:   2    -0.320600325999E+03   -0.25019E-01   -0.29933E-01  7696   0.387E+00    0.299E+00
DAV:   3    -0.320602837182E+03   -0.25112E-02   -0.54732E-02  7928   0.179E+00    0.337E-01
DAV:   4    -0.320602199034E+03    0.63815E-03   -0.13257E-02  7832   0.104E+00    0.181E-01
DAV:   5    -0.320602097113E+03    0.10192E-03   -0.25778E-03  8304   0.353E-01    0.123E-01
DAV:   6    -0.320602114619E+03   -0.17506E-04   -0.57924E-04  7728   0.163E-01    0.643E-02
DAV:   7    -0.320602114042E+03    0.57684E-06   -0.12007E-04  6752   0.112E-01    0.228E-02
DAV:   8    -0.320602110951E+03    0.30908E-05   -0.95130E-05  7248   0.636E-02    0.129E-02
DAV:   9    -0.320602111001E+03   -0.49806E-07   -0.33338E-06  3952   0.314E-02
   1 F= -.32060211E+03 E0= -.32060211E+03  d E =-.138700E-23

RbO2, as DFT relaxed it:
Immm; a 3.830, b 4.296, c 6.928, α 90.0, β 90.0, γ 90.0
Rb 2a 0.000 0.000 0.000
O 4i 0.500 0.500 0.904
Rb has 10 O at 2.80–2.95 Å; O–O contacts of 1.34 Å.

The relaxation of RbO2 on the coarser k-mesh, printed by the script:
step  energy/eV  volume/Å³  force/(eV/Å)  pressure/GPa  cycles
   1  -30.27722     57.406        0.0166        -0.348      23
   2  -30.27929     56.265        0.0084         0.198      16
   3  -30.33139     56.283        0.0427         0.711      15
   4  -30.33723     56.823        0.0544         0.435      15
   5  -30.35071     57.297        0.0107         0.045      13
   6  -30.35483     56.996        0.0042         0.045      15

VASP's OSZICAR for RbO2, on the final 10×9×10 k-mesh:
       N       E                     dE             d eps       ncg     rms          rms(c)
DAV:   1     0.161180069166E+03    0.16118E+03   -0.10443E+04 24096   0.923E+02
DAV:   2    -0.244212999346E+02   -0.18560E+03   -0.16476E+03 34360   0.364E+02
DAV:   3    -0.387885116247E+02   -0.14367E+02   -0.14183E+02 33584   0.916E+01
DAV:   4    -0.395761702931E+02   -0.78766E+00   -0.78534E+00 43832   0.209E+01
DAV:   5    -0.395951486162E+02   -0.18978E-01   -0.18952E-01 34280   0.267E+00
DAV:   6    -0.395962824395E+02   -0.11338E-02   -0.11336E-02 43312   0.410E-01    0.860E+01
DAV:   7    -0.306397447514E+02    0.89565E+01   -0.30325E+00 36448   0.999E+00    0.870E+00
DAV:   8    -0.304328477575E+02    0.20690E+00   -0.34758E-01 46568   0.549E+00    0.986E+00
DAV:   9    -0.303502945656E+02    0.82553E-01   -0.27317E-01 37616   0.424E+00    0.698E+00
DAV:  10    -0.303447313824E+02    0.55632E-02   -0.20305E-01 36736   0.333E+00    0.357E+00
DAV:  11    -0.303454453981E+02   -0.71402E-03   -0.90443E-02 35320   0.226E+00    0.151E+00
DAV:  12    -0.303519177550E+02   -0.64724E-02   -0.16405E-02 33216   0.132E+00    0.201E+00
DAV:  13    -0.303535045589E+02   -0.15868E-02   -0.53086E-03 34632   0.712E-01    0.138E+00
DAV:  14    -0.303546664718E+02   -0.11619E-02   -0.35664E-03 39536   0.412E-01    0.145E+00
DAV:  15    -0.303547554881E+02   -0.89016E-04   -0.58918E-04 42072   0.168E-01    0.364E-01
DAV:  16    -0.303548464044E+02   -0.90916E-04   -0.12411E-04 39992   0.832E-02    0.192E-01
DAV:  17    -0.303548864887E+02   -0.40084E-04   -0.81973E-05 35840   0.602E-02    0.259E-01
DAV:  18    -0.303548962048E+02   -0.97161E-05   -0.33740E-05 39904   0.377E-02    0.639E-02
DAV:  19    -0.303548959680E+02    0.23685E-06   -0.17736E-06 37184   0.113E-02
   1 F= -.30354896E+02 E0= -.30354766E+02  d E =-.260723E-03  mag=     0.9999

ErClO, as DFT relaxed it:
R-3m; a 3.726, b 3.726, c 27.842, α 90.0, β 90.0, γ 120.0
Er 6c 0.000 0.000 0.717
Cl 6c 0.000 0.000 0.888
O 6c 0.667 0.333 0.970
Er has 16 neighbours at 2.23–3.73 Å; Cl has 3 neighbours at 2.76 Å; O has 4 neighbours at 2.23–2.24 Å.

The relaxation of ErClO on the coarser k-mesh, printed by the script:
step   energy/eV  volume/Å³  force/(eV/Å)  pressure/GPa  cycles
   1  -111.56793    116.011        0.1074        -1.892       9
   2  -111.58025    113.697        0.1072        -1.416      10
   3   -111.5878     110.41         0.019         0.203      10
   4   -111.5888    111.554        0.0083         0.109      11

VASP's OSZICAR for ErClO, on the final 7×7×3 k-mesh:
       N       E                     dE             d eps       ncg     rms          rms(c)
DAV:   1    -0.111585138811E+03   -0.11159E+03   -0.13317E+00  6576   0.148E+01    0.264E+00
DAV:   2    -0.111588542894E+03   -0.34041E-02   -0.41934E-02  5008   0.139E+00    0.162E+00
DAV:   3    -0.111589094795E+03   -0.55190E-03   -0.84469E-03  6824   0.943E-01    0.171E-01
DAV:   4    -0.111589130773E+03   -0.35978E-04   -0.10287E-03  6800   0.249E-01    0.103E-01
DAV:   5    -0.111589119737E+03    0.11036E-04   -0.79536E-05  6280   0.792E-02    0.367E-02
DAV:   6    -0.111589119549E+03    0.18783E-06   -0.20938E-05  6544   0.324E-02    0.165E-02
DAV:   7    -0.111589120822E+03   -0.12723E-05   -0.16672E-06  3432   0.192E-02
   1 F= -.11158912E+03 E0= -.11158912E+03  d E =-.375111E-15
